# HSE06 under pressure for S34: FrMnCl3

Its self-consistent runs, the preliminary ones and those for corrections included. Energies and band edges depend on the cutoff and k-points, and different programs and functionals share no zero. A gap that is reported also takes in k-points off these meshes
| Program | Functional | Cutoff (eV) | Cell | Å³/atom | k-points | Energy (eV) | Band edges on its mesh (eV) | Pressure (GPa) | Largest force (eV/Å) |
| --- | --- | --- | --- | --- | --- | --- | --- | --- | --- |
| Our DFT code | r2scan+rvv10 (spin) | 500 | Fr4Mn4Cl12 | 27.673 | 38 | −87529.05565 | 4.9458 8.6646 | −0.268 | 0.0021 |
| Our DFT code | r2scan+rvv10 (spin) | 500 | Fr4Mn4Cl12 | 27.951 | 38 | −87529.03989 | 4.8299 8.5547 | −0.526 | 0.0002 |
| Our DFT code | r2scan+rvv10 (spin) | 500 | Fr4Mn4Cl12 | 27.951 | 38 | −87529.03962 | 4.8305 8.5547 | −0.525 | 0.0001 |
| Our DFT code | r2scan+rvv10 (spin) | 500 | Fr4Mn4Cl12 | 27.951 | 38 | −87529.03289 | 4.8144 8.5559 | −0.564 | 0.0003 |
| Our DFT code | r2scan+rvv10 (spin) | 500 | Fr4Mn4Cl12 | 27.673 | 38 | −87529.05001 | 4.9479 8.6642 | −0.263 | 0.0013 |
| Our DFT code | r2scan+rvv10 (spin) | 500 | Fr4Mn4Cl12 | 27.673 | 38 | −87529.04915 | 4.9477 8.6642 | −0.263 | 0.0001 |
| Our DFT code | r2scan+rvv10 (spin) | 500 | Fr4Mn4Cl12 | 27.673 | 38 | −87529.05051 | 4.9591 8.6646 | −0.264 | 0.0003 |
| Our DFT code | r2scan+rvv10 (spin) | 500 | Fr4Mn4Cl12 | 27.125 | 38 | −87529.05387 | 5.2036 8.8823 | 0.314 | 0.0014 |
| Our DFT code | r2scan+rvv10 (spin) | 500 | Fr4Mn4Cl12 | 28.232 | 38 | −87529.01872 | 4.6942 8.4467 | −0.795 | 0.0019 |
| Our DFT code | hse06 (spin) | 500 | Fr4Mn4Cl12 | 27.673 | 7 | −87457.15344 | 4.0096 9.5331 |  |  |
| Our DFT code | r2scan+rvv10 (spin) | 500 | Fr4Mn4Cl12 | 27.125 | 38 | −87529.05387 | 5.2036 8.8822 |  |  |
| Our DFT code | r2scan+rvv10 (spin) | 500 | Fr4Mn4Cl12 | 27.673 | 38 | −87529.05565 | 4.9458 8.6646 |  |  |
| Our DFT code | r2scan+rvv10 (spin) | 500 | Fr4Mn4Cl12 | 28.232 | 38 | −87529.01872 | 4.6942 8.4467 |  |  |
| Our DFT code | hse06 (spin) | 500 | Fr4Mn4Cl12 | 27.125 | 7 | −87457.04633 | 4.2574 9.8041 |  |  |
| Our DFT code | hse06 (spin) | 500 | Fr4Mn4Cl12 | 27.673 | 7 | −87457.15549 | 4.0075 9.5348 |  |  |
| Our DFT code | hse06 (spin) | 500 | Fr4Mn4Cl12 | 28.232 | 7 | −87457.22649 | 3.7641 9.2407 |  |  |
